# Phonons of SeF4 in DFT: Y2Si3Se3F30

Calculated with VASP (r²SCAN+rVV10) and phonopy.

## The displacements

| Run | Atom | Displacement (Å) | Energy above the undisplaced cell (meV) | Restoring force over displacement (eV/Å²) | Electronic steps |
| --- | --- | --- | --- | --- | --- |
| 1 | F 1 | 0.0000 −0.0200 0.0000 | 2.17 | 10.299 | 8 |
| 2 | F 1 | 0.0173 0.0100 0.0000 | 2.01 | 11.370 | 8 |
| 3 | F 1 | 0.0000 0.0000 0.0200 | 0.77 | 5.166 | 8 |
| 4 | F 17 | 0.0000 −0.0200 0.0000 | 2.37 | 13.156 | 8 |
| 5 | F 17 | 0.0173 0.0100 0.0000 | 0.92 | 4.607 | 8 |
| 6 | F 17 | 0.0000 0.0000 0.0200 | 3.39 | 16.524 | 8 |
| 7 | F 33 | 0.0000 −0.0200 0.0000 | 0.91 | 5.136 | 8 |
| 8 | F 33 | 0.0173 0.0100 0.0000 | 2.64 | 13.985 | 8 |
| 9 | F 33 | 0.0000 0.0000 0.0200 | 2.60 | 14.171 | 8 |
| 10 | F 49 | 0.0000 −0.0200 0.0000 | 2.18 | 10.606 | 8 |
| 11 | F 49 | 0.0173 0.0100 0.0000 | 1.68 | 9.553 | 8 |
| 12 | F 49 | 0.0000 0.0000 0.0200 | 0.84 | 4.825 | 8 |
| 13 | Se 65 | 0.0000 −0.0200 0.0000 | 6.19 | 32.087 | 8 |
| 14 | Se 65 | 0.0173 0.0100 0.0000 | 6.42 | 32.948 | 8 |
| 15 | Se 65 | 0.0000 0.0000 0.0200 | 6.75 | 34.467 | 8 |
| 16 | F 1 | 0.0000 0.0200 0.0000 | 1.93 | 11.028 | 8 |
| 17 | F 1 | −0.0173 −0.0100 0.0000 | 2.21 | 10.574 | 8 |
| 18 | F 1 | 0.0000 0.0000 −0.0200 | 1.10 | 5.003 | 8 |
| 19 | F 17 | 0.0000 0.0200 0.0000 | 2.85 | 13.713 | 8 |
| 20 | F 17 | −0.0173 −0.0100 0.0000 | 0.75 | 4.550 | 8 |
| 21 | F 17 | 0.0000 0.0000 −0.0200 | 2.88 | 15.594 | 8 |
| 22 | F 33 | 0.0000 0.0200 0.0000 | 0.98 | 5.088 | 8 |
| 23 | F 33 | −0.0173 −0.0100 0.0000 | 2.94 | 14.717 | 8 |
| 24 | F 33 | 0.0000 0.0000 −0.0200 | 3.07 | 14.939 | 8 |
| 25 | F 49 | 0.0000 0.0200 0.0000 | 2.07 | 11.500 | 8 |
| 26 | F 49 | −0.0173 −0.0100 0.0000 | 1.86 | 8.967 | 8 |
| 27 | F 49 | 0.0000 0.0000 −0.0200 | 0.95 | 4.853 | 8 |
| 28 | Se 65 | 0.0000 0.0200 0.0000 | 6.62 | 32.831 | 8 |
| 29 | Se 65 | −0.0173 −0.0100 0.0000 | 6.79 | 33.924 | 8 |
| 30 | Se 65 | 0.0000 0.0000 −0.0200 | 6.92 | 34.696 | 8 |

## The run that the report quotes

```
DAV:   2    -0.552945085710E+03    0.15453E+00   -0.85433E-01  1000   0.371E+00    0.135E+00
DAV:   3    -0.552950308869E+03   -0.52232E-02   -0.12013E-01  1000   0.906E-01    0.767E-01
DAV:   4    -0.552955239243E+03   -0.49304E-02   -0.26806E-02  1024   0.886E-01    0.257E-01
DAV:   5    -0.552954357336E+03    0.88191E-03   -0.44397E-03  1040   0.321E-01    0.545E-02
DAV:   6    -0.552954545037E+03   -0.18770E-03   -0.88867E-04  1016   0.103E-01    0.407E-02
DAV:   7    -0.552954572815E+03   -0.27778E-04   -0.51360E-05  1048   0.388E-02    0.123E-02
DAV:   8    -0.552954573517E+03   -0.70203E-06   -0.12014E-05   624   0.162E-02
   1 F= -.55295457E+03 E0= -.55295457E+03  d E =-.808410E-24
```

```
  FREE ENERGIE OF THE ION-ELECTRON SYSTEM (eV)
  ---------------------------------------------------
  free  energy   TOTEN  =      -552.95457352 eV

  energy  without entropy=     -552.95457352  energy(sigma->0) =     -552.95457352
 POSITION                                       TOTAL-FORCE (eV/Angst)
 -----------------------------------------------------------------------------------
      3.01091      0.79992      0.68912        -0.041831     -0.038511     -0.059575
      7.69906      0.79992      0.68912        -0.001427      0.003582     -0.000904
      3.01091     -4.59862      0.68912         0.000124      0.004321      0.001167
      7.69906     -4.59862      0.68912         0.002329      0.005946      0.002893
      0.66683     -8.89773     10.79271         0.011379     -0.007575     -0.008077
      5.35499      1.89935     10.79271        -0.017490      0.018191     -0.007727
      0.66683     -3.49919     10.79271         0.006526     -0.010638     -0.009701
      5.35499     -3.49919     10.79271         0.004933     -0.009148     -0.008465
      1.67725     -7.29789      5.05180        -0.007050      0.011158     -0.002758
      6.36541      3.49919      5.05180         0.000685      0.005942     -0.001502
      1.67725     -1.89935      5.05180        -0.002526      0.005758     -0.003796
      6.36541     -1.89935      5.05180         0.007111     -0.001560      0.002593
      4.02133     -6.19846      6.43003        -0.009243     -0.012957      0.014662
      8.70948      4.59862      6.43003        -0.006177     -0.010567      0.010696
      4.02133     -0.79992      6.43003        -0.008316     -0.011870      0.013195
      8.70948     -0.79992      6.43003        -0.006532     -0.010858      0.011005
      3.84063      2.20624      5.99708        -0.003012     -0.006239     -0.000645
      8.52879      2.20624      5.99708        -0.000046     -0.009076     -0.005572
      3.84063     -3.19230      5.99708        -0.000939     -0.008563     -0.005621
      8.52879     -3.19230      5.99708        -0.000340     -0.008546     -0.005327
      1.49655      0.49303      5.48474         0.000181      0.009183      0.010232
      6.18471      0.49303      5.48474         0.004810      0.009284      0.015655
      1.49655     -4.90551      5.48474         0.001420      0.012480      0.011651
      6.18471     -4.90551      5.48474         0.006251      0.015358      0.014206
      0.84753     -5.89157     11.22566        -0.001387     -0.013488      0.010829
      5.53568     -5.89157     11.22566        -0.004191     -0.013240      0.010996
      0.84753     -0.49303     11.22566         0.001918     -0.007501      0.010168
      5.53568     -0.49303     11.22566        -0.004774     -0.005227      0.009016
      3.19160     -7.60478      0.25617        -0.170305      0.202446     -0.284096
      7.87976      3.19230      0.25617        -0.003370      0.011836     -0.013763
      3.19160     -2.20624      0.25617        -0.005089      0.014606     -0.014460
      7.87976     -2.20624      0.25617        -0.003232      0.012310     -0.013653
      4.40691     -7.72330      8.26872         0.012283     -0.003268      0.015821
      9.09506      3.07378      8.26872         0.009338     -0.002479      0.011310
      4.40691     -2.32476      8.26872         0.009197     -0.002052      0.011951
      9.09506     -2.32476      8.26872         0.010044     -0.002414      0.012205
      2.06283     -5.77305      3.21311         0.000569      0.003385     -0.004497
      6.75098     -5.77305      3.21311         0.009261      0.003630     -0.006166
      2.06283     -0.37451      3.21311         0.002911     -0.001352     -0.006670
      6.75098     -0.37451      3.21311         0.013332     -0.002109     -0.011114
      0.28125    -10.42257      8.95402         0.000992      0.000616     -0.003268
      4.96941      0.37451      8.95402        -0.007009      0.001124     -0.002742
      0.28125     -5.02403      8.95402        -0.005938     -0.002614     -0.007128
      4.96941     -5.02403      8.95402        -0.007241     -0.002380     -0.007637
      2.62533     -8.47232      2.52780         0.212142     -0.037211     -0.222303
      7.31349      2.32476      2.52780         0.000353      0.000047      0.001813
      2.62533     -3.07378      2.52780        -0.005325      0.001513      0.004824
      7.31349     -3.07378      2.52780        -0.004272      0.000869      0.005149
      2.47040     -9.16093      7.92209         0.001543     -0.002241      0.009644
      7.15856      1.63615      7.92209         0.001488     -0.000574      0.007471
      2.47040     -3.76239      7.92209         0.003052      0.002623      0.004402
      7.15856     -3.76239      7.92209         0.003567      0.003126      0.004123
      0.12632     -9.73396      3.55973         0.001839     -0.008243     -0.000755
      4.81448      1.06312      3.55973         0.017767     -0.036992     -0.001226
      0.12632     -4.33542      3.55973         0.002601     -0.001480     -0.003436
      4.81448     -4.33542      3.55973         0.002785      0.001625     -0.004706
      2.21776     -6.46166      9.30065        -0.002613      0.001404      0.002525
      6.90591     -6.46166      9.30065        -0.005135      0.005188      0.000968
      2.21776     -1.06312      9.30065        -0.006482      0.015568      0.005150
      6.90591     -1.06312      9.30065        -0.008982      0.022976      0.009816
      4.56183     -7.03469      2.18118        -0.008188     -0.061321     -0.058470
      9.24999      3.76239      2.18118        -0.004167     -0.008597     -0.003000
      4.56183     -1.63615      2.18118        -0.007006     -0.009858     -0.006105
      9.24999     -1.63615      2.18118        -0.007747     -0.009712     -0.004099
      3.92377      2.20703      1.41377         0.025866     -0.044810      0.697221
      8.61192      2.20703      1.43377         0.009640     -0.002509      0.024632
      3.92377     -3.19151      1.43377         0.019772     -0.010700      0.023124
      8.61192     -3.19151      1.43377         0.014495     -0.002960      0.024646
      1.57969      0.49224     10.04806        -0.010146     -0.011687     -0.033041
      6.26785      0.49224     10.04806         0.044323     -0.038950     -0.033460
      1.57969     -4.90630     10.04806         0.008509      0.022626     -0.006148
      6.26785     -4.90630     10.04806         0.015606      0.014451     -0.006179
      0.76439     -5.89078      4.30714         0.000814     -0.018641     -0.010153
      5.45255     -5.89078      4.30714        -0.026621     -0.028934     -0.029629
      0.76439     -0.49224      4.30714        -0.006822      0.001391     -0.010131
      5.45255     -0.49224      4.30714        -0.040155      0.041325     -0.029108
      3.10847     -7.60557      7.17468        -0.008508      0.016460     -0.027992
      7.79663      3.19151      7.17468        -0.011376      0.014855     -0.013048
      3.10847     -2.20703      7.17468        -0.008873      0.011630     -0.012877
      7.79663     -2.20703      7.17468        -0.011878      0.010818     -0.015026
 -----------------------------------------------------------------------------------
    total drift:                                0.000884      0.000510     -0.000001
```

## Frequencies at the wave vectors that the supercell holds, in THz

(−0.250, 0.500, 0.000): 0.82 0.82 1.32 1.32 1.53 1.53 1.74 1.74 1.94 1.94 2.21 2.21 2.61 2.61 2.90 2.90 3.17 3.17 3.32 3.32 3.92 3.92 4.41 4.41 6.38 6.38 6.51 6.51 7.04 7.04 7.30 7.30 9.90 9.90 9.95 9.95 10.17 10.17 10.35 10.35 11.22 11.22 11.24 11.24 13.83 13.83 14.37 14.37 15.29 15.29 16.29 16.29 20.75 20.75 21.17 21.17 21.97 21.97 22.12 22.12

(0.500, 0.000, 0.000): 0.82 0.82 1.33 1.33 1.55 1.55 1.81 1.81 2.10 2.10 2.48 2.48 2.64 2.64 2.96 2.96 3.22 3.22 3.46 3.46 3.77 3.77 4.32 4.32 6.15 6.15 6.57 6.57 6.89 6.89 7.40 7.40 9.90 9.90 9.99 9.99 10.31 10.31 10.46 10.46 11.17 11.17 11.33 11.33 13.46 13.46 13.99 13.99 14.91 14.91 15.81 15.81 20.70 20.70 21.05 21.05 22.16 22.16 22.26 22.26

Further known sources of error: the phonons' missing dipole–dipole term.
